# The linear electro-optic effect: Ca2Hf3Se8S24, polymorph S2

The nominal charges in Ca2Hf3Se8S24 are Ca +2, Hf +4, Se +4 and S -2.

The modes are from r²SCAN+rVV10, and the response to a field from r²SCAN, in our DFT code.

A field changes the inverse of ε∞ by r times the field, which is the linear electro-optic effect. In a field too fast for the crystal to change its shape, r has two parts. The electrons' is −4d/n⁴ along a principal axis, from the second-harmonic tensor d that was calculated with the piezoelectricity. In pm/V, with the light's pairs xx, yy, zz, yz, xz and xy as rows and the field along x, y and z as columns, it is:

```
-0.412   1.142   0.365
-0.963   0.902  -0.306
 0.657   0.177  -2.542
 0.232  -0.431   0.187
 0.253   0.282   0.386
 1.055  -1.042   0.129
```

The ions' part comes from modes that both carry a dipole p and have a Raman tensor R. A field E moves the mode by p·E/ω², which changes ε∞ by 4πR/V times that. The dipoles and tensors are those calculated for the infrared and Raman spectra. Each mode gives the following to r₃₃, the largest entry of the whole, and to its own largest entry, in pm/V:

| cm⁻¹ | Symmetry | Size of p (e/√amu) | Size of R (Å²/√amu) | To r₃₃ | Its largest |
| --- | --- | --- | --- | --- | --- |
| 23.4 | A | 0.0265 | 1.875 | -0.2955 | 0.3937 |
| 28.7 | A | 0.0121 | 1.153 | 0.0411 | 0.0743 |
| 34.6 | A | 0.0636 | 1.582 | 0.2172 | 0.3843 |
| 38.9 | A | 0.0248 | 1.420 | -0.0155 | 0.1068 |
| 42.7 | A | 0.0303 | 1.825 | 0.0050 | 0.1058 |
| 45.5 | A | 0.0435 | 2.573 | -0.0809 | 0.4555 |
| 46.6 | A | 0.0427 | 1.187 | 0.0066 | 0.1850 |
| 49.4 | A | 0.0810 | 2.270 | -0.1758 | 0.4514 |
| 53.1 | A | 0.0647 | 2.004 | -0.1825 | 0.2334 |
| 54.6 | A | 0.0552 | 1.914 | 0.1008 | 0.1184 |
| 57.2 | A | 0.0405 | 2.483 | 0.1115 | 0.1328 |
| 58.7 | A | 0.0776 | 2.196 | 0.0295 | 0.2160 |
| 61.9 | A | 0.0402 | 2.957 | -0.0015 | 0.1474 |
| 66.0 | A | 0.0812 | 2.741 | 0.0073 | 0.3844 |
| 69.4 | A | 0.0716 | 1.517 | 0.0056 | 0.1831 |
| 70.8 | A | 0.0175 | 1.672 | -0.0250 | 0.0359 |
| 73.6 | A | 0.0642 | 1.638 | 0.0023 | 0.1352 |
| 74.5 | A | 0.0605 | 1.952 | -0.0347 | 0.1205 |
| 77.0 | A | 0.0096 | 2.996 | 0.0013 | 0.0223 |
| 78.6 | A | 0.0568 | 2.822 | 0.0000 | 0.1662 |
| 82.1 | A | 0.0779 | 1.961 | 0.0161 | 0.1359 |
| 83.7 | A | 0.0909 | 2.972 | -0.0007 | 0.2181 |
| 84.4 | A | 0.0848 | 2.516 | -0.1938 | 0.1958 |
| 88.3 | A | 0.1016 | 2.221 | 0.0205 | 0.2137 |
| 92.2 | A | 0.1070 | 3.719 | 0.0346 | 0.2600 |
| 94.1 | A | 0.0643 | 2.080 | 0.0072 | 0.0734 |
| 95.8 | A | 0.1114 | 2.728 | 0.0191 | 0.1810 |
| 101.4 | A | 0.1676 | 2.080 | 0.0033 | 0.1342 |
| 104.3 | A | 0.1119 | 3.619 | -0.2630 | 0.2662 |
| 105.6 | A | 0.0299 | 2.481 | 0.0128 | 0.0257 |
| 107.9 | A | 0.1372 | 3.405 | -0.0016 | 0.2158 |
| 110.1 | A | 0.1933 | 2.266 | 0.0974 | 0.1526 |
| 114.5 | A | 0.1180 | 3.059 | -0.0080 | 0.1600 |
| 116.1 | A | 0.1147 | 3.216 | -0.0065 | 0.1741 |
| 119.0 | A | 0.0893 | 4.034 | 0.1282 | 0.1724 |
| 120.4 | A | 0.1515 | 3.188 | -0.0317 | 0.2893 |
| 122.7 | A | 0.0495 | 5.210 | -0.0033 | 0.0806 |
| 126.0 | A | 0.2201 | 2.345 | -0.0027 | 0.2153 |
| 131.2 | A | 0.1143 | 0.425 | -0.0032 | 0.0164 |
| 135.9 | A | 0.1311 | 3.809 | 0.0043 | 0.1666 |
| 137.1 | A | 0.0675 | 4.466 | -0.0095 | 0.0620 |
| 141.4 | A | 0.0146 | 1.149 | 0.0004 | 0.0043 |
| 146.6 | A | 0.0922 | 3.494 | 0.0025 | 0.0929 |
| 147.6 | A | 0.1462 | 5.134 | 0.1582 | 0.1582 |
| 150.7 | A | 0.0838 | 3.519 | 0.0111 | 0.0711 |
| 152.2 | A | 0.1142 | 3.945 | -0.0790 | 0.0838 |
| 156.8 | A | 0.0823 | 3.404 | 0.0082 | 0.0803 |
| 158.6 | A | 0.0599 | 2.513 | -0.0029 | 0.0397 |
| 163.5 | A | 0.2493 | 2.940 | 0.0200 | 0.1401 |
| 176.3 | A | 0.0710 | 5.178 | -0.0508 | 0.0829 |
| 177.3 | A | 0.0665 | 6.174 | 0.0499 | 0.0499 |
| 187.1 | A | 0.2590 | 8.868 | -0.1393 | 0.3629 |
| 189.1 | A | 0.2932 | 3.393 | -0.0295 | 0.1432 |
| 197.4 | A | 0.1751 | 6.067 | -0.0008 | 0.1803 |
| 200.9 | A | 0.1770 | 1.792 | -0.0316 | 0.0417 |
| 202.9 | A | 0.2749 | 2.476 | -0.0103 | 0.0871 |
| 208.0 | A | 0.3499 | 2.261 | -0.0839 | 0.0969 |
| 210.0 | A | 0.0965 | 4.759 | -0.0567 | 0.0567 |
| 214.6 | A | 0.4854 | 4.058 | -0.2446 | 0.2446 |
| 215.0 | A | 0.2016 | 3.398 | -0.0207 | 0.0747 |
| 222.0 | A | 0.1820 | 4.203 | -0.0427 | 0.0909 |
| 224.1 | A | 0.3025 | 8.425 | -0.0640 | 0.2917 |
| 224.7 | A | 0.2722 | 8.424 | -0.0176 | 0.2697 |
| 227.6 | A | 0.1737 | 5.150 | -0.0163 | 0.1000 |
| 231.0 | A | 0.2450 | 2.390 | 0.0012 | 0.0502 |
| 232.5 | A | 0.3933 | 3.366 | -0.0565 | 0.1681 |
| 235.2 | A | 0.0365 | 7.691 | -0.0133 | 0.0276 |
| 236.4 | A | 0.3434 | 7.696 | -0.4113 | 0.4113 |
| 242.1 | A | 0.2524 | 3.619 | -0.0031 | 0.1405 |
| 243.6 | A | 0.2383 | 4.045 | -0.0345 | 0.1048 |
| 252.2 | A | 0.1991 | 3.485 | -0.0286 | 0.0743 |
| 257.0 | A | 0.2002 | 4.117 | -0.0123 | 0.0808 |
| 258.5 | A | 0.4044 | 3.720 | -0.0844 | 0.2261 |
| 262.8 | A | 0.3474 | 4.409 | -0.0232 | 0.1163 |
| 265.1 | A | 0.2035 | 5.105 | -0.1024 | 0.1024 |
| 269.1 | A | 0.1729 | 4.980 | -0.0170 | 0.0420 |
| 270.0 | A | 0.3656 | 8.075 | -0.2538 | 0.2538 |
| 271.7 | A | 0.3428 | 4.076 | 0.1304 | 0.1304 |
| 276.4 | A | 0.5085 | 2.313 | 0.0513 | 0.0835 |
| 278.1 | A | 0.2365 | 3.461 | 0.0465 | 0.0465 |
| 280.7 | A | 0.1293 | 1.886 | 0.0016 | 0.0279 |
| 282.9 | A | 0.1961 | 5.012 | -0.0129 | 0.0743 |
| 285.5 | A | 0.2195 | 5.532 | 0.0566 | 0.0677 |
| 285.7 | A | 0.3014 | 5.525 | -0.1067 | 0.1144 |
| 289.4 | A | 0.1728 | 3.428 | 0.0473 | 0.0473 |
| 295.5 | A | 0.3185 | 3.390 | -0.0120 | 0.1306 |
| 303.2 | A | 0.5520 | 2.735 | 0.0171 | 0.0632 |
| 311.8 | A | 0.3298 | 11.990 | -0.0016 | 0.2633 |
| 314.0 | A | 0.3127 | 7.010 | -0.0723 | 0.1075 |
| 330.5 | A | 0.1210 | 15.939 | 0.0522 | 0.0948 |
| 340.9 | A | 0.0874 | 9.620 | 0.0048 | 0.0390 |
| 357.6 | A | 0.4698 | 3.233 | -0.0081 | 0.0704 |
| 358.7 | A | 0.1008 | 7.966 | -0.0158 | 0.0276 |
| 364.8 | A | 0.1434 | 4.223 | 0.0037 | 0.0284 |
| 373.2 | A | 0.0885 | 12.052 | 0.0067 | 0.0453 |
| 384.6 | A | 0.1653 | 22.136 | 0.0116 | 0.1492 |
| 392.3 | A | 0.1304 | 5.548 | 0.0030 | 0.0407 |
| 430.6 | A | 0.0559 | 13.108 | 0.0036 | 0.0276 |
| 444.2 | A | 0.2711 | 8.574 | 0.0704 | 0.0704 |
| 458.3 | A | 0.0808 | 6.378 | -0.0050 | 0.0160 |
| 459.2 | A | 0.3106 | 10.063 | -0.1441 | 0.1441 |
| 465.7 | A | 0.1553 | 16.095 | -0.0336 | 0.0736 |
| 500.7 | A | 0.1669 | 14.278 | 0.0399 | 0.0479 |
| 506.3 | A | 0.1192 | 3.505 | -0.0011 | 0.0074 |
| 514.0 | A | 0.1360 | 10.431 | 0.0003 | 0.0306 |
| 517.0 | A | 0.2077 | 5.272 | -0.0120 | 0.0272 |
| 519.7 | A | 0.0513 | 11.125 | 0.0013 | 0.0167 |
| 530.1 | A | 0.1570 | 8.870 | 0.0002 | 0.0369 |

Together with the electrons' part, the tensor at zero strain is:

```
-1.419   2.437   0.402
-2.394   3.137  -0.053
 0.820   0.186  -4.562
 0.348  -0.699   0.692
-0.192   0.608  -0.810
 2.005  -2.588   0.187
```

So r₃₃ is -2.542 from the electrons plus -2.020 from the ions, or -4.562 pm/V. The estimate for d gives an error of 0.011, an error of 0.747 Å² in each atom's Raman slopes 0.071, the tests of the frequencies 0.001 and the error of ε∞ 0.008, which is 0.072 in quadrature. A slow field also strains the crystal, which adds a part that isn't included. The light's frequency is taken as zero.

The error bars are numerical, and rounded up. They leave out the functional's own error, which is usually the larger, and all effects of temperature.
